# Band alignment by G₀W₀ for S45: Nb5Ag3Cl28

Its self-consistent runs, the preliminary ones and those for corrections included. Energies and band edges depend on the cutoff and k-points, and different programs and functionals share no zero. A gap that is reported also takes in k-points off these meshes
| Program | Functional | Cutoff (eV) | Cell | Å³/atom | k-points | Energy (eV) | Band edges on its mesh (eV) | Pressure (GPa) | Largest force (eV/Å) |
| --- | --- | --- | --- | --- | --- | --- | --- | --- | --- |
| Our DFT code | r2scan+rvv10 | 500 | Ag3Nb5Cl28 | 25.876 | 7 | −75986.62761 | 3.1417 4.6134 | −0.049 | 0.0355 |
| Our DFT code | r2scan+rvv10 | 500 | Ag3Nb5Cl28 | 25.876 | 22 | −75986.62797 | 3.1474 4.6181 | −0.049 | 0.0359 |
| Our DFT code | r2scan+rvv10 | 500 | Ag3Nb5Cl28 | 25.876 | 7 | −75986.62761 | 3.1417 4.6134 |  |  |
| Our DFT code | r2scan+rvv10 | 500 | Cl56Nb10Ag6 | 39.165 | 7 | −151972.30387 | −0.2874 1.1812 | −0.012 | 0.1130 |
| Our DFT code | r2scan+rvv10 | 500 | Ag3Nb5Cl28 | 25.876 | 14 | −75986.62782 | 3.1474 4.6129 | −0.049 | 0.0358 |
| Our DFT code | r2scan+rvv10 | 500 | Cl28Nb5Ag3 | 52.455 | 4 | −75985.69202 | −2.0062 −0.4693 | 0.003 | 0.0508 |
| Our DFT code | r2scan+rvv10 | 500 | Cl28Nb5Ag3 | 52.455 | 7 | −75985.69516 | −2.0067 −0.5173 | 0.002 | 0.0499 |
| Our DFT code | r2scan+rvv10 | 500 | Cl28Nb5Ag3 | 50.439 | 4 | −75985.29348 | −1.9209 −0.3649 | 0.009 | 0.0061 |
| Our DFT code | r2scan+rvv10 | 500 | Cl28Nb5Ag3 | 50.439 | 7 | −75985.28947 | −1.9212 −0.4164 | 0.008 | 0.0054 |
| Our DFT code | r2scan+rvv10 | 500 | Cl56Nb10Ag6 | 39.165 | 4 | −151972.31262 | −0.2867 1.2193 | −0.014 | 0.0409 |
| Our DFT code | r2scan+rvv10 | 500 | Cl56Nb10Ag6 | 39.165 | 7 | −151972.31889 | −0.2871 1.1711 | −0.016 | 0.0397 |
| Our DFT code | r2scan+rvv10 | 500 | Ag3Nb5Cl28 | 25.876 | 7 | −75986.62812 | 3.1415 4.6135 | −0.049 | 0.0360 |
| VASP | r2scan+rvv10 | 600 | Ag3Nb5Cl28 | 25.876 | 7 | −397.12869 |  | 0.018 | 0.0321 |
